# A search for the first reaction for S3: Sm4Au3Br11

Its self-consistent runs, the preliminary ones and those for corrections included. Energies and band edges depend on the cutoff and k-points, and different programs and functionals share no zero
| Program | Functional | Cutoff (eV) | Cell | Å³/atom | k-points | Energy (eV) | Pressure (GPa) | Largest force (eV/Å) |
| --- | --- | --- | --- | --- | --- | --- | --- | --- |
| VASP | r2scan+rvv10 (spin, 4f in the core) | 500 | Sm2Br6 | 30.246 | 10 | −154.46553 |  | 0.8828 |
| VASP | r2scan+rvv10 (4f in the core) | 600 | Sm2Br6 | 29.302 | 6 | −154.70060 | 0.059 | 0.0165 |
| VASP | r2scan+rvv10 (4f in the core) | 600 | Sm2Br6 | 29.302 | 28 | −154.70686 | 0.064 | 0.0144 |
| VASP | r2scan+rvv10 (spin) | 500 | Br8N24 | 23.380 | 6 | −294.42133 |  | 0.6128 |
| VASP | r2scan+rvv10 | 600 | Br8N24 | 18.340 | 3 | −295.47251 | 0.007 | 0.0121 |
| VASP | r2scan+rvv10 | 600 | Br8N24 | 18.444 | 6 | −295.47180 | −0.030 | 0.0122 |
| VASP | r2scan+rvv10 | 600 | Br8N24 | 18.444 | 9 | −295.47178 | −0.108 | 0.0125 |
| VASP | r2scan+rvv10 (spin, 4f in the core) | 500 | Sm8Br12N4 | 28.235 | 7 | −479.55374 |  | 0.2448 |
| VASP | r2scan+rvv10 (4f in the core) | 600 | Sm8Br12N4 | 27.163 | 6 | −479.69950 | −0.010 | 0.0347 |
| VASP | r2scan+rvv10 (4f in the core) | 600 | Sm8Br12N4 | 27.163 | 23 | −479.70493 | 0.005 | 0.0351 |
